# Inelastic neutron scattering: Hg3Bi5Cl28, polymorph S81

The nominal charges in Hg3Bi5Cl28 are Hg +1, Bi +5 and Cl -1.

Inelastic neutron scattering of polymorph S81: peaks of a powder's coherent one-phonon spectrum at 20 K, from the learned potential's phonons, averaged over Q from 2 to 10 1/Å
A peak is a bin, 0.89 meV wide, that stands over three combined standard errors above the dip between it and any higher one. The search starts after the first bin that lies wholly above 0.1 THz, and at most the ten highest are listed. The spectrum is highest at 1.3 meV, with S = 1.6567 ±0.0339, but that bin doesn't pass this test, so the table omits it.
| Energy (meV) | THz | S (fm² per meV and atom) | Standard error of S over ten batches of directions |
| --- | --- | --- | --- |
| 3.1 | 0.75 | 1.3179 | ±0.0164 |
| 8.4 | 2.04 | 0.6281 | ±0.0044 |
| 10.2 | 2.47 | 0.5954 | ±0.0040 |
| 12.9 | 3.11 | 0.4341 | ±0.0035 |
| 14.7 | 3.54 | 0.3438 | ±0.0044 |
| 18.2 | 4.40 | 0.3238 | ±0.0053 |
| 23.5 | 5.69 | 0.1091 | ±0.0014 |
| 30.6 | 7.41 | 0.0809 | ±0.0010 |
| 32.4 | 7.84 | 0.0894 | ±0.0014 |
| 37.7 | 9.12 | 0.1162 | ±0.0023 |

Limits and warnings
The bars cover the sampling alone. Incoherent scattering, absorption, scattering by several phonons and the modes' widths are left out, as is which Q and E an instrument can reach.
For these phonons DFT's structure of S81 was relaxed afresh in the learned potential, which changed it by 2.3% in volume and up to 0.39 Å in an atom's place. The phonons are those of the result, which can differ from the search's structure too.
With the force constants interpolated between the supercell's own wave vectors, S81 has imaginary modes down to 0.11i THz, which are left out of any sum that meets them. At q = (1/8, 0, −1/8) in the conventional cell's reciprocal axes, interpolation gives 0.11i THz, and a supercell that holds that wave vector gives 0.08 THz. So that mode is an artefact of the interpolation.
In S81 55% of the rms force at 300 K isn't harmonic, so its values at that temperature and above are rough.
No separate long-range electric term is added to the phonons, so the splitting of longitudinal from transverse optical modes is missing at Γ and rough near it.
Neutrons are strongly absorbed by natural Hg, and that absorption is left out.
The potential has no spins, and magnetic scattering is left out.

Wall time and hardware
The phonons, the pair distributions and the neutron spectra together, in the learned potential, for S81 (36 atoms in the cell): 31 s on one H100 and 20 CPU cores, both shared with up to five other calculations.
